# Tests for magnetic moments: Na13Li5Cu4Ag2Cl24

The nominal charges in Na13Li5Cu4Ag2Cl24 are Na +1, Li +1, Cu +1, Ag +1 and Cl -1.

Our DFT code, spin-polarised r²SCAN, polymorph F1 (state F1-1), seeded moments: parallel (some lines and columns)
Crystal: 48 atoms, lattice volume = 971.633 Å³
Starting moments: Σ|m| = 48 μB on 48 of 48 sites
SCF iter   1: F=-88164.793250 eV  dr2=5.90e1  M=0.000 μB ∫|m|=3.995 μB
SCF iter   2: F=-88187.343473 eV  dr2=1.98e1  M=0.000 μB ∫|m|=2.942 μB
SCF iter  10: F=-88195.969758 eV  dr2=1.89e-4  M=0.000 μB ∫|m|=0.139 μB
SCF iter  18: F=-88195.970350 eV  dr2=1.83e-9  M=0.000 μB ∫|m|=0.000 μB
SCF converged after 18 iterations
Magnetization: 0.0000 μB (207.0000 up, 207.0000 down)
Absolute magnetization: 0.0001 μB (∫|ρ↑−ρ↓|, with the PAW one-centre terms)
E sigma→0 (E₀):  -88195.970350 eV

Our DFT code, spin-polarised r²SCAN, polymorph F1 (state F1-1), seeded moments: opposed 1 (some lines and columns)
Crystal: 48 atoms, lattice volume = 971.633 Å³
Starting moments: Σ|m| = 48 μB on 48 of 48 sites
SCF iter   1: F=-88164.336607 eV  dr2=5.91e1  M=0.000 μB ∫|m|=4.470 μB
SCF iter   2: F=-88187.088395 eV  dr2=1.98e1  M=0.000 μB ∫|m|=3.617 μB
SCF iter  10: F=-88195.969643 eV  dr2=1.52e-4  M=0.000 μB ∫|m|=0.149 μB
SCF iter  19: F=-88195.970350 eV  dr2=6.46e-10  M=0.000 μB ∫|m|=0.000 μB
SCF converged after 19 iterations
Magnetization: 0.0000 μB (207.0000 up, 207.0000 down)
Absolute magnetization: 0.0001 μB (∫|ρ↑−ρ↓|, with the PAW one-centre terms)
E sigma→0 (E₀):  -88195.970350 eV

Our DFT code, spin-polarised r²SCAN, polymorph F1 (state F1-1), seeded moments: opposed 2 (some lines and columns)
Crystal: 48 atoms, lattice volume = 971.633 Å³
Starting moments: Σ|m| = 48 μB on 48 of 48 sites
SCF iter   1: F=-88164.352430 eV  dr2=5.91e1  M=0.000 μB ∫|m|=4.355 μB
SCF iter   2: F=-88187.106187 eV  dr2=1.98e1  M=0.000 μB ∫|m|=3.506 μB
SCF iter  10: F=-88195.969683 eV  dr2=1.56e-4  M=0.000 μB ∫|m|=0.143 μB
SCF iter  18: F=-88195.970350 eV  dr2=1.68e-9  M=0.000 μB ∫|m|=0.000 μB
SCF converged after 18 iterations
Magnetization: 0.0000 μB (207.0000 up, 207.0000 down)
Absolute magnetization: 0.0001 μB (∫|ρ↑−ρ↓|, with the PAW one-centre terms)
E sigma→0 (E₀):  -88195.970350 eV

Our DFT code, spin-polarised r²SCAN, polymorph S2805, seeded moments: parallel (some lines and columns)
Crystal: 48 atoms, lattice volume = 971.650 Å³
Starting moments: Σ|m| = 48 μB on 48 of 48 sites
SCF iter   1: F=-88165.889349 eV  dr2=5.65e1  M=0.000 μB ∫|m|=3.988 μB
SCF iter   2: F=-88188.223677 eV  dr2=1.79e1  M=0.000 μB ∫|m|=2.935 μB
SCF iter  10: F=-88195.469579 eV  dr2=1.80e-4  M=0.000 μB ∫|m|=0.141 μB
SCF iter  18: F=-88195.470176 eV  dr2=7.51e-10  M=0.000 μB ∫|m|=0.000 μB
SCF converged after 18 iterations
Magnetization: 0.0000 μB (207.0000 up, 207.0000 down)
Absolute magnetization: 0.0001 μB (∫|ρ↑−ρ↓|, with the PAW one-centre terms)
E sigma→0 (E₀):  -88195.470176 eV

Our DFT code, spin-polarised r²SCAN, polymorph S2805, seeded moments: opposed 1 (some lines and columns)
Crystal: 48 atoms, lattice volume = 971.650 Å³
Starting moments: Σ|m| = 48 μB on 48 of 48 sites
SCF iter   1: F=-88165.455557 eV  dr2=5.65e1  M=0.000 μB ∫|m|=4.388 μB
SCF iter   2: F=-88187.952301 eV  dr2=1.79e1  M=0.000 μB ∫|m|=3.548 μB
SCF iter  10: F=-88195.469478 eV  dr2=1.64e-4  M=0.000 μB ∫|m|=0.144 μB
SCF iter  18: F=-88195.470176 eV  dr2=1.45e-9  M=0.000 μB ∫|m|=0.000 μB
SCF converged after 18 iterations
Magnetization: 0.0000 μB (207.0000 up, 207.0000 down)
Absolute magnetization: 0.0001 μB (∫|ρ↑−ρ↓|, with the PAW one-centre terms)
E sigma→0 (E₀):  -88195.470176 eV

Our DFT code, spin-polarised r²SCAN, polymorph S2805, seeded moments: opposed 2 (some lines and columns)
Crystal: 48 atoms, lattice volume = 971.650 Å³
Starting moments: Σ|m| = 48 μB on 48 of 48 sites
SCF iter   1: F=-88165.456219 eV  dr2=5.66e1  M=0.000 μB ∫|m|=4.388 μB
SCF iter   2: F=-88187.964892 eV  dr2=1.79e1  M=0.000 μB ∫|m|=3.541 μB
SCF iter  10: F=-88195.469441 eV  dr2=1.65e-4  M=0.000 μB ∫|m|=0.150 μB
SCF iter  18: F=-88195.470176 eV  dr2=1.02e-9  M=0.000 μB ∫|m|=0.000 μB
SCF converged after 18 iterations
Magnetization: 0.0000 μB (207.0000 up, 207.0000 down)
Absolute magnetization: 0.0001 μB (∫|ρ↑−ρ↓|, with the PAW one-centre terms)
E sigma→0 (E₀):  -88195.470176 eV
